# Phonons of TlAg2F5 in DFT: KTl2Zn12Ag6Au3F36

Calculated with VASP (r²SCAN+rVV10) and phonopy.

## The displacements

| Run | Atom | Displacement (Å) | Energy above the undisplaced cell (meV) | Restoring force over displacement (eV/Å²) | Electronic steps |
| --- | --- | --- | --- | --- | --- |
| 1 | F 1 | 0.0000 0.0151 0.0131 | 2.76 | 5.445 | 9 |
| 2 | F 1 | 0.0200 0.0000 0.0000 | 2.27 | 3.629 | 9 |
| 3 | F 9 | 0.0000 0.0151 0.0131 | 2.78 | 5.642 | 9 |
| 4 | F 9 | 0.0000 −0.0151 0.0131 | 2.99 | 7.282 | 9 |
| 5 | F 9 | 0.0200 0.0000 0.0000 | 2.35 | 3.512 | 9 |
| 6 | F 25 | 0.0000 0.0151 0.0131 | 2.22 | 3.002 | 9 |
| 7 | F 25 | 0.0200 0.0000 0.0000 | 2.84 | 7.178 | 9 |
| 8 | F 33 | 0.0000 0.0151 0.0131 | 2.01 | 3.134 | 9 |
| 9 | F 33 | 0.0200 0.0000 0.0000 | 2.88 | 6.911 | 9 |
| 10 | Ag 41 | 0.0000 0.0151 0.0131 | 2.57 | 5.014 | 9 |
| 11 | Ag 41 | 0.0000 −0.0151 0.0131 | 2.22 | 2.482 | 9 |
| 12 | Ag 41 | 0.0200 0.0000 0.0000 | 2.19 | 3.675 | 9 |
| 13 | Tl 57 | 0.0000 0.0151 0.0131 | 4.88 | 16.472 | 9 |
| 14 | Tl 57 | 0.0200 0.0000 0.0000 | 4.82 | 16.211 | 9 |
| 15 | F 1 | 0.0000 −0.0151 −0.0131 | 2.53 | 5.295 | 9 |
| 16 | F 1 | −0.0200 0.0000 0.0000 | 2.34 | 3.740 | 9 |
| 17 | F 9 | 0.0000 −0.0151 −0.0131 | 2.55 | 5.325 | 9 |
| 18 | F 9 | 0.0000 0.0151 −0.0131 | 3.01 | 7.015 | 9 |
| 19 | F 9 | −0.0200 0.0000 0.0000 | 2.18 | 3.494 | 9 |
| 20 | F 25 | 0.0000 −0.0151 −0.0131 | 2.09 | 2.942 | 9 |
| 21 | F 25 | −0.0200 0.0000 0.0000 | 3.22 | 7.465 | 9 |
| 22 | F 33 | 0.0000 −0.0151 −0.0131 | 2.35 | 3.044 | 9 |
| 23 | F 33 | −0.0200 0.0000 0.0000 | 2.92 | 6.547 | 9 |
| 24 | Ag 41 | 0.0000 −0.0151 −0.0131 | 2.57 | 4.908 | 9 |
| 25 | Ag 41 | 0.0000 0.0151 −0.0131 | 1.90 | 2.424 | 9 |
| 26 | Ag 41 | −0.0200 0.0000 0.0000 | 2.41 | 3.576 | 9 |
| 27 | Tl 57 | 0.0000 −0.0151 −0.0131 | 4.82 | 16.419 | 9 |
| 28 | Tl 57 | −0.0200 0.0000 0.0000 | 4.73 | 15.889 | 9 |

## The run that the report quotes

```
DAV:   3    -0.938370738459E+03    0.24295E-01   -0.20576E-01  7832   0.202E+00    0.956E-01
DAV:   4    -0.938369085676E+03    0.16528E-02   -0.44204E-02  7688   0.131E+00    0.334E-01
DAV:   5    -0.938366767279E+03    0.23184E-02   -0.10043E-02  8616   0.528E-01    0.559E-02
DAV:   6    -0.938366938025E+03   -0.17075E-03   -0.11537E-03  9256   0.139E-01    0.431E-02
DAV:   7    -0.938366971972E+03   -0.33947E-04   -0.63702E-05  7000   0.519E-02    0.197E-02
DAV:   8    -0.938366988987E+03   -0.17015E-04   -0.28310E-05  6640   0.219E-02    0.725E-03
DAV:   9    -0.938366987493E+03    0.14937E-05   -0.21979E-06  3056   0.138E-02
   1 F= -.93836699E+03 E0= -.93836699E+03  d E =-.100465E-10
```

```
  FREE ENERGIE OF THE ION-ELECTRON SYSTEM (eV)
  ---------------------------------------------------
  free  energy   TOTEN  =      -938.36698749 eV

  energy  without entropy=     -938.36698749  energy(sigma->0) =     -938.36698749
 POSITION                                       TOTAL-FORCE (eV/Angst)
 -----------------------------------------------------------------------------------
      4.85117     -1.77417      9.60677         0.011611     -0.000000     -0.013402
      4.85117     -1.77417      3.47722         0.006389     -0.000000     -0.006549
      5.01539      1.77417      2.65234         0.003694     -0.001057      0.005920
      5.01539      1.77417      8.78189         0.003694      0.001057      0.005920
      0.08211     -5.32252      6.54199        -0.004822      0.000021     -0.008362
      0.08211      1.77417      6.54199        -0.004822     -0.000021     -0.008362
      9.78445      5.32252      5.71711        -0.011139     -0.000000      0.010469
      9.78445     -1.77417      5.71711        -0.000535      0.000000      0.009020
      4.12585      3.25990      5.11423         0.016703      0.013803      0.007928
      4.12585     -3.83679      5.11423        -0.001599     -0.002962     -0.003170
      5.74071     -3.25990      7.14488         0.005911      0.003820      0.004699
      5.74071      3.83679      7.14488         0.029108     -0.007104      0.025879
      0.80743     -3.25990      8.17901         0.000922      0.003621     -0.003598
      0.80743      3.83679      8.17901        -0.001890      0.004092     -0.000714
      5.74071     -0.28845      7.14488         0.005911     -0.003820      0.004699
      5.74071     -0.28845      1.01532         0.029108      0.007104      0.025879
      9.05913      3.25990      4.08010        -0.010678     -0.003252      0.004791
      9.05913     -3.83679      4.08010        -0.006171     -0.004525      0.003043
      4.12585      0.28845      5.11423        -0.001599      0.002962     -0.003170
      4.12585      0.28845     11.24378         0.016703     -0.013803      0.007928
      9.05913      0.28845      4.08010        -0.006171      0.004525      0.003043
      9.05913      0.28845     10.20965        -0.010678      0.003252      0.004791
      0.80743     -0.28845      8.17901         0.000922     -0.003621     -0.003598
      0.80743     -0.28845      2.04945        -0.001890     -0.004092     -0.000714
      2.06514     -1.77417     10.25894        -0.005008     -0.000000     -0.014094
      2.06514     -1.77417      4.12939         0.006849     -0.000000     -0.002683
      7.80142      1.77417      2.00017        -0.011332     -0.000891      0.004294
      7.80142      1.77417      8.12972        -0.011332      0.000891      0.004294
      2.86814     -5.32252      7.19416        -0.007237      0.003630     -0.002993
      2.86814      1.77417      7.19416        -0.007237     -0.003630     -0.002993
      6.99842      5.32252      5.06494         0.125934     -0.000000     -0.022762
      6.99842     -1.77417      5.06494         0.009756     -0.000000      0.003616
      3.14881     -1.77417      6.95161         0.001665      0.000000      0.012958
      3.14881      5.32252      6.95161         0.102092      0.000000     -0.057461
      6.71775      1.77417      5.30749         0.002874      0.004141     -0.014465
      6.71775     -5.32252      5.30749         0.002874     -0.004141     -0.014465
      1.78447      1.77417      3.88684        -0.003628     -0.000989      0.012323
      1.78447      1.77417     10.01639        -0.003628      0.000989      0.012323
      8.08210     -1.77417      8.37227        -0.003667      0.000000     -0.009908
      8.08210     -1.77417      2.24272        -0.004299     -0.000000     -0.019100
      1.67179      0.05408      5.82847         0.007753      0.006208     -0.006360
      1.67179      0.05408     11.95802         0.021971     -0.005546     -0.005112
      8.19477     -0.05408      6.43064        -0.004929     -0.005878      0.005158
      8.19477     -0.05408      0.30108         0.008366      0.004843      0.010959
      3.26149     -0.05408      8.89325        -0.006506     -0.008537      0.001303
      3.26149     -0.05408      2.76369        -0.008478     -0.011667     -0.013746
      8.19477     -3.49427      6.43064        -0.004929      0.005878      0.005158
      8.19477      3.60242      6.43064         0.008366     -0.004843      0.010959
      6.60507      0.05408      3.36586         0.005659      0.005707      0.009716
      6.60507      0.05408      9.49541         0.004233      0.017226     -0.005776
      1.67179      3.49427      5.82847         0.021971      0.005546     -0.005112
      1.67179     -3.60242      5.82847         0.007753     -0.006208     -0.006360
      6.60507      3.49427      3.36586         0.004233     -0.017226     -0.005776
      6.60507     -3.60242      3.36586         0.005659     -0.005707      0.009716
      3.26149     -3.49427      8.89325        -0.006506      0.008537      0.001303
      3.26149      3.60242      8.89325        -0.008478      0.011667     -0.013746
      4.89463      5.32252      5.67552        -0.325161     -0.000000      0.062724
      4.87463     -1.77417      5.67552        -0.006694     -0.000000     -0.004079
      4.99193     -5.32252      6.58358        -0.020584      0.003501     -0.005864
      4.99193      1.77417      6.58358        -0.020584     -0.003501     -0.005864
      0.05865      1.77417      2.61075         0.010411     -0.001740     -0.001344
      0.05865      1.77417      8.74030         0.010411      0.001740     -0.001344
      9.80792     -1.77417      9.64836         0.023510     -0.000000      0.000764
      9.80792     -1.77417      3.51880         0.009198     -0.000000      0.001471
 -----------------------------------------------------------------------------------
    total drift:                               -0.000213     -0.000000     -0.001135
```

## Frequencies at the wave vectors that the supercell holds, in THz

(0.500, 0.500, 0.000): 1.20 1.20 1.32 1.32 1.35 1.35 1.55 1.55 1.60 1.60 1.82 1.82 1.98 1.98 2.08 2.08 2.20 2.20 2.31 2.31 2.35 2.35 2.40 2.40 3.00 3.00 3.19 3.19 3.29 3.29 3.35 3.35 3.39 3.39 3.50 3.50 3.74 3.74 3.84 3.84 4.28 4.28 4.32 4.32 4.76 4.76 4.86 4.86 5.26 5.26 5.76 5.76 5.81 5.81 6.02 6.02 6.10 6.10 6.37 6.37 6.92 6.92 7.21 7.21 7.32 7.32 7.55 7.55 7.93 7.93 8.15 8.15 8.57 8.57 8.60 8.60 9.38 9.38 9.69 9.69 10.42 10.42 10.47 10.47 10.53 10.53 10.83 10.83 11.82 11.82 11.95 11.95 12.52 12.52 12.60 12.60
